# Thermal expansion and heat capacity: Be2VBr8, polymorph S65

The nominal charges in Be2VBr8 are Be +2, V +4 and Br -1.

Thermal expansion and heat capacity of polymorph S65, from harmonic phonons in the learned potential
| At 300 K | Value | Error bar | The bar covers |
| --- | --- | --- | --- |
| Volume expansion, first order (10⁻⁶/K) | 163.8 | ±195.9 | supercell, mesh and strain; the two theories |
| Volume expansion, quasi-harmonic over volume (10⁻⁶/K) | 359.7 | ±198.4 | the two theories; the fit's range |
| Grüneisen parameter, αBV/Cv | 1.24 | ±1.49 | supercell, mesh and strain; the two theories |
| Cp (J/(K mol of atoms)) | 23.80 | ±3.37 | supercell, mesh and strain; the expansion's bar |
| Vibrational entropy (J/(K mol of atoms)) | 40.51 | ±0.01 | supercell, mesh and strain |
| Static bulk modulus (GPa) | 9.7 | ±0.1 | supercell, mesh and strain |
| Bulk modulus, quasi-harmonic over volume (GPa) | 4.7 | ±0.3 | the fit's range |
| Cp (J/(g K)) | 0.370 | ±0.052 | supercell, mesh and strain; the expansion's bar |
| Debye temperature of the hot limit, from the mean square frequency (K) | 481 | not calculated | nothing |

Linear expansion of S65 at 300 K, to first order (10⁻⁶/K)
| Run | Along a | Along b | Along c | Least principal value | Middle | Greatest |
| --- | --- | --- | --- | --- | --- | --- |
| Main | 110.6 | 23.1 | 30.2 | 23.1 | 30.2 | 110.6 |
| Repeated with other settings | 108.8 | 22.8 | 31.4 | 22.8 | 31.4 | 108.8 |

Against temperature
| T (K) | Volume expansion, first order (10⁻⁶/K) | Volume expansion, quasi-harmonic over volume (10⁻⁶/K) | Cp, first order (J/(g K)) | Bulk modulus, quasi-harmonic over volume (GPa) |
| --- | --- | --- | --- | --- |
| 100 | 152.9 | 186.5 | 0.256 | 8.2 |
| 200 | 161.1 | 247.7 | 0.331 | 6.6 |
| 300 | 163.8 | 359.7 | 0.370 | 4.7 |

Sources of the error bar on the first-order volume expansion of S65, added in quadrature
| Source | Arithmetic | Change (10⁻⁶/K) |
| --- | --- | --- |
| supercell, mesh and strain | 163.07 − 163.78 | −0.71 |
| the two theories | 359.68 − 163.78 | 195.90 |

Limits and warnings
No bar covers anharmonicity beyond the quasi-harmonic level or the functional's error.
The potential has no spins, so magnetic order, its heat capacity and its coupling to the lattice are left out.
In S65 46% of the rms force at 600 K isn't harmonic, so its values at that temperature and above are rough.
No separate long-range electric term is added to the phonons, so the splitting of longitudinal from transverse optical modes is missing at Γ and rough near it.
Values above room temperature assume that the phase survives.

Wall time and hardware
The relaxation and the phonons at rest, under strain and at each volume, with their tests, in the learned potential, for S65 (22 atoms in the cell): 30 s on one H100 and 20 CPU cores, both shared with up to five other calculations.


The route over volume fits a parabola to the phonons' free energy and entropy. On the same volumes, other polynomials give:
| T (K) | Fit | Volume expansion (10⁻⁶/K) | Bulk modulus (GPa) |
| --- | --- | --- | --- |
| 300 | Parabola, as above | 359.7 | 4.7 |
| 300 | Cubic | 524.1 | 3.3 |
| 300 | Quartic | 430.2 | 4.0 |
So these quasi-harmonic values hang on the fit's order, which no bar covers. The higher orders also follow the noise more, so they
  don't replace the parabola's.